# Thermal expansion and heat capacity: Na9CaCu9Hg6Pd2Br36, polymorph F2

The nominal charges in Na9CaCu9Hg6Pd2Br36 are Na +1, Ca +2, Cu +1, Hg +2, Pd +2 and Br -1.

Thermal expansion and heat capacity of polymorph F2, from harmonic phonons in the learned potential
Polymorph F2's values are those of ordering F2-1 (P1, 63 atoms) alone. It stands for 100% of the weight at 300 K, which is its own and that of any other orderings that weren't calculated and are assigned to it. It is periodic, so disorder among the sites isn't included.
| At 300 K | Value | Error bar | The bar covers |
| --- | --- | --- | --- |
| Volume expansion, first order (10⁻⁶/K) | 86.1 | ±20.3 | supercell, mesh and strain; the two theories |
| Volume expansion, quasi-harmonic over volume (10⁻⁶/K) | 106.3 | ±22.5 | the two theories; the fit's range |
| Grüneisen parameter, αBV/Cv | 1.05 | ±0.25 | supercell, mesh and strain; the two theories |
| Cp (J/(K mol of atoms)) | 24.91 | ±0.33 | supercell, mesh and strain; the expansion's bar |
| Vibrational entropy (J/(K mol of atoms)) | 47.22 | ±0.10 | supercell, mesh and strain |
| Static bulk modulus (GPa) | 17.9 | ±0.1 | supercell, mesh and strain |
| Bulk modulus, quasi-harmonic over volume (GPa) | 14.4 | ±0.8 | the fit's range |
| Cp (J/(g K)) | 0.307 | ±0.004 | supercell, mesh and strain; the expansion's bar |
| Debye temperature of the hot limit, from the mean square frequency (K) | 234 | not calculated | nothing |

Linear expansion of F2 at 300 K, to first order (10⁻⁶/K)
| Run | Along a | Along b | Along c | Least principal value | Middle | Greatest |
| --- | --- | --- | --- | --- | --- | --- |
| Main | 19.8 | 42.9 | 18.8 | 8.9 | 29.9 | 47.3 |
| Repeated with other settings | 19.6 | 39.7 | 20.8 | 11.3 | 30.3 | 43.4 |

Against temperature
| T (K) | Volume expansion, first order (10⁻⁶/K) | Volume expansion, quasi-harmonic over volume (10⁻⁶/K) | Cp, first order (J/(g K)) | Bulk modulus, quasi-harmonic over volume (GPa) |
| --- | --- | --- | --- | --- |
| 100 | 71.5 | 76.1 | 0.246 | 16.7 |
| 200 | 83.4 | 95.1 | 0.293 | 15.6 |
| 300 | 86.1 | 106.3 | 0.307 | 14.4 |
| 400 | 87.1 | 117.8 | 0.314 | 13.2 |
| 600 | 87.8 | none | 0.323 | none |

Sources of the error bar on the first-order volume expansion of F2, added in quadrature
| Source | Arithmetic | Change (10⁻⁶/K) |
| --- | --- | --- |
| supercell, mesh and strain | 84.99 − 86.09 | −1.10 |
| the two theories | 106.32 − 86.09 | 20.23 |

Limits and warnings
No bar covers anharmonicity beyond the quasi-harmonic level or the functional's error.
For these phonons DFT's structure of F2 was relaxed afresh in the learned potential, which changed it by 0.6% in volume and up to 0.98 Å in an atom's place. The phonons are those of the result, which can differ from the search's structure too.
In F2 50% of the rms force at 300 K isn't harmonic, so its values at that temperature and above are rough.
No separate long-range electric term is added to the phonons, so the splitting of longitudinal from transverse optical modes is missing at Γ and rough near it.
Values above room temperature assume that the phase survives.

Wall time and hardware
The relaxation and the phonons at rest, under strain and at each volume, with their tests, in the learned potential, for F2 (63 atoms in the cell): 26 s on one H100 and 20 CPU cores, both shared with up to five other calculations.


The route over volume fits a parabola to the phonons' free energy and entropy. On the same volumes, other polynomials give:
| T (K) | Fit | Volume expansion (10⁻⁶/K) | Bulk modulus (GPa) |
| --- | --- | --- | --- |
| 300 | Parabola, as above | 106.3 | 14.4 |
| 300 | Cubic | 114.0 | 13.5 |
| 300 | Quartic | 113.4 | 12.8 |
So these quasi-harmonic values hang on the fit's order, which no bar covers. The higher orders also follow the noise more, so they
  don't replace the parabola's.